# An interface by DFT for F1-1: BaMgZnCd2O5

Its self-consistent runs, the preliminary ones and those for corrections included. Energies and band edges depend on the cutoff and k-points, and different programs and functionals share no zero. A gap that is reported also takes in k-points off these meshes
| Program | Functional | Cutoff (eV) | Cell | Å³/atom | k-points | Energy (eV) | Band edges on its mesh (eV) | Pressure (GPa) | Largest force (eV/Å) |
| --- | --- | --- | --- | --- | --- | --- | --- | --- | --- |
| Our DFT code | r2scan | 500 | Ba2Mg2Cd4Zn2O10 | 13.489 | 24 | −61204.45800 | 9.8294 10.9820 | 1.389 | 0.0822 |
| Our DFT code | r2scan | 500 | Ba2Mg2Cd4Zn2O10 | 13.649 | 24 | −61204.47231 | 9.6261 10.7657 | 0.000 | 0.0005 |
| Our DFT code | r2scan | 500 | Ba2Mg2Cd4Zn2O10 | 13.649 | 68 | −61204.47251 | 9.6374 10.7657 | 0.001 | 0.0004 |
| Our DFT code | r2scan | 500 | Al1 | 16.241 | 29 | −540.40094 |  | −1.466 | 0.0000 |
| Our DFT code | r2scan | 500 | Al1 | 15.899 | 172 | −540.41248 |  | 0.001 | 0.0000 |
| Our DFT code | r2scan | 500 | Al1 | 15.913 | 364 | −540.41011 |  | 0.000 | 0.0000 |
| Our DFT code | r2scan | 500 | Cd4O10Ba2Mg2Zn2 | 24.754 | 9 | −61202.42800 | 3.2326 4.1491 | −0.451 | 0.0179 |
| Our DFT code | r2scan | 500 | Cd4O10Ba2Mg2Zn2 | 24.754 | 20 | −61202.43032 | 3.1723 4.1489 | −0.451 | 0.0193 |
| Our DFT code | r2scan | 500 | Ba2Mg2Cd4Zn2O10 | 13.649 | 40 | −61204.47248 | 9.6233 10.7657 | 0.000 | 0.0004 |
| Our DFT code | r2scan | 500 | Al6 | 31.754 | 28 | −3241.40263 |  | −0.643 | 0.0028 |
| Our DFT code | r2scan | 500 | Al6 | 31.754 | 66 | −3241.39719 |  | −0.659 | 0.1740 |
| Our DFT code | r2scan | 500 | Al1 | 15.913 | 3471 | −540.41080 |  | 0.033 | 0.0000 |
| Our DFT code | r2scan | 500 | Al6 | 31.318 | 92 | −3241.32463 |  | −0.345 | 0.0024 |
| Our DFT code | r2scan | 500 | Cd12O30Ba6Mg6Zn6Al36 | 21.462 | 11 | −203060.49623 |  | 0.044 | 0.2281 |
| Our DFT code | r2scan | 500 | Cd12O30Ba6Mg6Zn6Al36 | 21.462 | 28 | −203060.48709 |  | 0.077 | 0.2281 |
| Our DFT code | r2scan | 500 | Cd12O30Ba6Mg6Zn6 | 34.339 | 28 | −183607.29104 | 1.0105 1.9225 | −0.325 | 0.0193 |
| Our DFT code | r2scan | 500 | Al36 | 57.232 | 28 | −19448.00755 |  | −0.195 | 0.0364 |
